# A search for the voltage window for F1-1: AcV9Sn2

Its self-consistent runs, the preliminary ones and those for corrections included. Energies and band edges depend on the cutoff and k-points, and different programs and functionals share no zero
| Program | Functional | Cutoff (eV) | Cell | Å³/atom | k-points | Energy (eV) | Pressure (GPa) | Largest force (eV/Å) |
| --- | --- | --- | --- | --- | --- | --- | --- | --- |
| VASP | r2scan+rvv10 (spin) | 500 | Ac8Sn6 | 37.606 | 3 | −704.51500 |  | 0.1273 |
| VASP | r2scan+rvv10 | 600 | Ac8Sn6 | 37.617 | 4 | −704.68203 | 0.070 | 0.0132 |
| VASP | r2scan+rvv10 (spin) | 500 | Ac8Sn6 | 37.617 | 8 | −704.67000 |  | 0.0037 |
| VASP | r2scan+rvv10 | 500 | Ac8Sn6 | 37.617 | 8 | −704.67000 |  | 0.0048 |
| VASP | r2scan+rvv10 | 600 | Ac8Sn6 | 37.617 | 10 | −704.69534 | 0.110 | 0.0041 |
| VASP | r2scan+rvv10 (spin) | 500 | V6Sn2 | 15.079 | 8 | −144.33254 |  | 0.0000 |
| VASP | r2scan+rvv10 (spin) | 600 | V6Sn2 | 14.899 | 8 | −144.42422 | 0.236 | 0.0000 |
| VASP | r2scan+rvv10 | 500 | V6Sn2 | 14.899 | 19 | −144.35977 |  | 0.0000 |
| VASP | r2scan+rvv10 (spin) | 500 | V6Sn2 | 14.899 | 19 | −144.36343 |  | 0.0000 |
| VASP | r2scan+rvv10 (spin) | 500 | V6Sn2 | 14.899 | 35 | −144.37693 |  | 0.2932 |
| VASP | r2scan+rvv10 (spin) | 500 | V6Sn2 | 14.899 | 39 | −144.36349 |  | 0.0001 |
| VASP | r2scan+rvv10 (spin) | 500 | V12Sn4 | 14.899 | 24 | −288.70995 |  | 0.0297 |
| VASP | r2scan+rvv10 (spin) | 600 | V6Sn2 | 14.899 | 58 | −144.45953 | 0.385 | 0.0706 |
| VASP | r2scan+rvv10 (spin) | 600 | V6Sn2 | 14.899 | 58 | −144.46414 | 1.761 | 0.1404 |
| VASP | r2scan+rvv10 (spin) | 500 | Ac6Sn10 | 32.275 | 7 | −665.34091 |  | 0.1778 |
| VASP | r2scan+rvv10 | 600 | Ac6Sn10 | 31.615 | 8 | −665.42763 | 0.001 | 0.0221 |
| VASP | r2scan+rvv10 (spin) | 500 | Ac6Sn10 | 31.615 | 15 | −665.32729 |  | 0.0685 |
| VASP | r2scan+rvv10 | 500 | Ac6Sn10 | 31.615 | 15 | −665.32730 |  | 0.0717 |
| VASP | r2scan+rvv10 | 600 | Ac6Sn10 | 31.615 | 24 | −665.37135 | 0.133 | 0.0768 |
| VASP | r2scan+rvv10 (spin) | 500 | Li8Ac8Sn8 | 29.089 | 4 | −791.59327 |  | 0.0280 |
| VASP | r2scan+rvv10 | 600 | Li8Ac8Sn8 | 29.413 | 4 | −791.67372 | −0.011 | 0.0048 |
| VASP | r2scan+rvv10 | 600 | Li8Ac8Sn8 | 29.413 | 12 | −791.83379 | −0.019 | 0.0120 |
| VASP | r2scan+rvv10 | 600 | Li8Ac8Sn8 | 29.413 | 9 | −791.77808 | −0.000 | 0.0050 |
| VASP | r2scan+rvv10 | 600 | Li8Ac8Sn8 | 29.413 | 12 | −791.83191 | −0.015 | 0.0165 |
| VASP | r2scan+rvv10 (spin) | 500 | Li4Ac4Sn6 | 28.543 | 9 | −446.08370 |  | 0.1582 |
| VASP | r2scan+rvv10 | 600 | Li4Ac4Sn6 | 27.947 | 9 | −446.16271 | −0.021 | 0.0138 |
| VASP | r2scan+rvv10 | 600 | Li4Ac4Sn6 | 27.947 | 17 | −446.16779 | −0.079 | 0.0665 |
| VASP | r2scan+rvv10 | 600 | Li4Ac4Sn6 | 27.947 | 34 | −446.17786 | −0.088 | 0.0505 |
| VASP | r2scan+rvv10 (spin) | 500 | Ac3Li2Sn4 | 29.728 | 11 | −317.28455 |  | 0.0986 |
| VASP | r2scan+rvv10 (spin) | 600 | Ac3Li2Sn4 | 29.743 | 12 | −317.35183 | 0.013 | 0.0257 |
| VASP | r2scan+rvv10 (spin) | 600 | Ac3Li2Sn4 | 29.798 | 12 | −317.35178 | −0.065 | 0.0157 |
| VASP | r2scan+rvv10 (spin) | 500 | Ac3Li2Sn4 | 29.743 | 35 | −317.31947 |  | 0.0219 |
| VASP | r2scan+rvv10 | 500 | Ac3Li2Sn4 | 29.743 | 35 | −317.31947 |  | 0.0256 |
| VASP | r2scan+rvv10 | 600 | Ac3Li2Sn4 | 29.743 | 57 | −317.32437 | −0.026 | 0.0315 |
| VASP | r2scan+rvv10 (spin) | 500 | Ac6Sn8 | 34.195 | 6 | −616.00791 |  | 0.2539 |
| VASP | r2scan+rvv10 | 600 | Ac6Sn8 | 33.787 | 9 | −616.14610 | −0.002 | 0.0021 |
| VASP | r2scan+rvv10 (spin) | 500 | Ac6Sn8 | 33.787 | 20 | −616.04106 |  | 0.0529 |
| VASP | r2scan+rvv10 | 500 | Ac6Sn8 | 33.787 | 20 | −616.04106 |  | 0.0527 |
| VASP | r2scan+rvv10 | 600 | Ac6Sn8 | 33.787 | 32 | −616.06499 | 0.038 | 0.0425 |
| VASP | r2scan+rvv10 (spin) | 500 | Li2Ac2Sn4 | 27.131 | 9 | −247.86554 |  | 0.2713 |
| VASP | r2scan+rvv10 | 600 | Li2Ac2Sn4 | 26.777 | 14 | −248.02932 | −0.030 | 0.0128 |
| VASP | r2scan+rvv10 | 600 | Li2Ac2Sn4 | 26.777 | 51 | −247.90918 | −0.091 | 0.1062 |
